# A search for the first reaction for S9: Ra2HoIn2I13

Its self-consistent runs, the preliminary ones and those for corrections included. Energies and band edges depend on the cutoff and k-points, and different programs and functionals share no zero
| Program | Functional | Cutoff (eV) | Cell | Å³/atom | k-points | Energy (eV) | Pressure (GPa) | Largest force (eV/Å) |
| --- | --- | --- | --- | --- | --- | --- | --- | --- |
| VASP | r2scan+rvv10 (spin, 4f in the core) | 500 | Ho2I6 | 47.050 | 4 | −224.04359 |  | 0.0555 |
| VASP | r2scan+rvv10 (4f in the core) | 600 | Ho2I6 | 41.946 | 4 | −224.14514 | 0.015 | 0.0027 |
| VASP | r2scan+rvv10 (4f in the core) | 600 | Ho2I6 | 41.854 | 4 | −224.18281 | 0.009 | 0.0029 |
| VASP | r2scan+rvv10 (4f in the core) | 600 | Ho2I6 | 41.854 | 14 | −224.18326 | 0.004 | 0.0034 |
| VASP | r2scan+rvv10 (spin) | 500 | In2I6 | 41.817 | 10 | −195.37711 |  | 0.0607 |
| VASP | r2scan+rvv10 | 600 | In2I6 | 39.793 | 6 | −195.40604 | 0.001 | 0.0163 |
| VASP | r2scan+rvv10 | 600 | In2I6 | 39.793 | 24 | −195.42696 | −0.045 | 0.0297 |
| VASP | r2scan+rvv10 (spin) | 500 | Ra4I8 | 45.977 | 6 | −475.64024 |  | 0.1343 |
| VASP | r2scan+rvv10 | 600 | Ra4I8 | 44.560 | 5 | −475.71746 | 0.016 | 0.0119 |
| VASP | r2scan+rvv10 | 600 | Ra4I8 | 44.560 | 16 | −475.74414 | −0.025 | 0.0195 |
| VASP | r2scan+rvv10 (spin) | 500 | Ra1I8In2 | 57.382 | 4 | −313.45057 |  | 0.1263 |
| VASP | r2scan+rvv10 | 600 | Ra1I8In2 | 47.388 | 4 | −313.82586 | 0.010 | 0.0277 |
| VASP | r2scan+rvv10 | 600 | Ra1I8In2 | 47.654 | 4 | −313.80471 | −0.018 | 0.0197 |
| VASP | r2scan+rvv10 | 600 | Ra1I8In2 | 47.654 | 16 | −313.83330 | −0.040 | 0.0415 |
| VASP | r2scan+rvv10 (spin, 4f in the core) | 500 | Ho2I2O2 | 24.105 | 9 | −143.85429 |  | 0.0517 |
| VASP | r2scan+rvv10 (4f in the core) | 600 | Ho2I2O2 | 23.273 | 9 | −143.87211 | 0.117 | 0.0106 |
| VASP | r2scan+rvv10 (4f in the core) | 600 | Ho2I2O2 | 23.273 | 26 | −143.87332 | 0.088 | 0.0113 |
| VASP | r2scan+rvv10 (spin) | 500 | Ra2I8 | 46.430 | 7 | −334.83376 |  | 0.2042 |
| VASP | r2scan+rvv10 | 600 | Ra2I8 | 43.852 | 7 | −334.99578 | 0.035 | 0.0143 |
| VASP | r2scan+rvv10 | 600 | Ra2I8 | 43.852 | 26 | −334.99623 | 0.024 | 0.0145 |
